# A search under pressure: GdTlSnS4

DFT here is VASP in r²SCAN+rVV10.

S25 at 5 GPa, as DFT relaxed it:
Pm; a 11.407, b 3.795, c 13.961, α 90.0, β 93.4, γ 90.0
Gd 1a 0.364 0.000 0.596
Gd 1a 0.876 0.000 0.900
Gd 1a 0.262 0.000 0.304
Gd 1a 0.740 0.000 0.626
Tl 1a 0.547 0.000 0.105
Tl 1a 0.926 0.000 0.365
Tl 1a 0.250 0.000 0.876
Tl 1b 0.765 0.500 0.202
Sn 1b 0.530 0.500 0.397
Sn 1b 0.056 0.500 0.615
Sn 1b 0.081 0.500 0.099
Sn 1b 0.572 0.500 0.869
S 1b 0.858 0.500 0.525
S 1a 0.230 0.000 0.104
S 1b 0.327 0.500 0.447
S 1b 0.424 0.500 0.984
S 1b 0.557 0.500 0.581
S 1b 0.767 0.500 0.771
S 1a 0.924 0.000 0.104
S 1a 0.127 0.000 0.506
S 1a 0.984 0.000 0.716
S 1a 0.516 0.000 0.766
S 1b 0.093 0.500 0.280
S 1b 0.734 0.500 0.990
S 1b 0.425 0.500 0.239
S 1b 0.260 0.500 0.698
S 1a 0.662 0.000 0.391
S 1b 0.048 0.500 0.923
Gd has 7 or 8 S at 2.69–3.30 Å; Tl has 5 to 9 S at 2.86–3.66 Å; Sn has 5 or 6 S at 2.39–2.68 Å.

VASP's OSZICAR for S25 at 5 GPa, and the stress from its OUTCAR, to which the script adds a correction for the finite basis (the Pulay stress):
       N       E                     dE             d eps       ncg     rms          rms(c)
DAV:   1     0.432351770585E+04    0.43235E+04   -0.11434E+05 22800   0.680E+03
DAV:   2     0.112280808283E+04   -0.32007E+04   -0.28096E+04 22998   0.170E+03
DAV:   3    -0.201492890060E+03   -0.13243E+04   -0.12136E+04 22956   0.542E+02
DAV:   4    -0.598013164400E+03   -0.39652E+03   -0.37550E+03 24474   0.345E+02
DAV:   5    -0.664142810528E+03   -0.66130E+02   -0.64935E+02 24771   0.176E+02
DAV:   6    -0.677350505261E+03   -0.13208E+02   -0.13024E+02 24960   0.867E+01    0.335E+02
DAV:   7    -0.621583401626E+03    0.55767E+02   -0.82627E+01 22152   0.939E+01    0.135E+02
DAV:   8    -0.625134756958E+03   -0.35514E+01   -0.19384E+01 24924   0.313E+01    0.117E+02
DAV:   9    -0.625923336348E+03   -0.78858E+00   -0.77456E+00 24699   0.241E+01    0.714E+01
DAV:  10    -0.626193649078E+03   -0.27031E+00   -0.36665E+00 24699   0.132E+01    0.393E+01
DAV:  11    -0.626324106894E+03   -0.13046E+00   -0.97238E-01 24960   0.745E+00    0.224E+01
DAV:  12    -0.626383665851E+03   -0.59559E-01   -0.43598E-01 24951   0.493E+00    0.754E+00
DAV:  13    -0.626391074776E+03   -0.74089E-02   -0.27981E-01 24960   0.347E+00    0.287E+00
DAV:  14    -0.626405058803E+03   -0.13984E-01   -0.18363E-01 24960   0.258E+00    0.116E+00
DAV:  15    -0.626413298299E+03   -0.82395E-02   -0.12814E-01 24654   0.235E+00    0.143E+00
DAV:  16    -0.626422032047E+03   -0.87337E-02   -0.87676E-02 24960   0.177E+00    0.759E-01
DAV:  17    -0.626427845753E+03   -0.58137E-02   -0.59195E-02 24960   0.151E+00    0.495E-01
DAV:  18    -0.626431936758E+03   -0.40910E-02   -0.41138E-02 24960   0.121E+00    0.202E-01
DAV:  19    -0.626434853410E+03   -0.29167E-02   -0.29337E-02 24960   0.103E+00    0.205E-01
DAV:  20    -0.626436937909E+03   -0.20845E-02   -0.20740E-02 24960   0.855E-01    0.220E-01
DAV:  21    -0.626438373954E+03   -0.14360E-02   -0.14495E-02 24960   0.737E-01    0.139E-01
DAV:  22    -0.626439407223E+03   -0.10333E-02   -0.10344E-02 24960   0.590E-01    0.107E-01
DAV:  23    -0.626440137860E+03   -0.73064E-03   -0.73513E-03 24879   0.523E-01    0.143E-01
DAV:  24    -0.626440667047E+03   -0.52919E-03   -0.53260E-03 24960   0.421E-01    0.110E-01
DAV:  25    -0.626441042962E+03   -0.37591E-03   -0.37850E-03 24870   0.377E-01    0.819E-02
DAV:  26    -0.626441313432E+03   -0.27047E-03   -0.27382E-03 24645   0.302E-01    0.643E-02
DAV:  27    -0.626441505639E+03   -0.19221E-03   -0.19411E-03 24555   0.268E-01    0.302E-02
DAV:  28    -0.626441642439E+03   -0.13680E-03   -0.13884E-03 23826   0.214E-01    0.188E-02
DAV:  29    -0.626441740673E+03   -0.98234E-04   -0.99437E-04 23250   0.187E-01    0.108E-02
DAV:  30    -0.626441811670E+03   -0.70997E-04   -0.71052E-04 21720   0.154E-01    0.160E-02
DAV:  31    -0.626441862279E+03   -0.50610E-04   -0.50716E-04 20037   0.131E-01    0.191E-02
DAV:  32    -0.626441898067E+03   -0.35787E-04   -0.35997E-04 18192   0.109E-01    0.225E-02
DAV:  33    -0.626441923564E+03   -0.25498E-04   -0.25634E-04 17031   0.925E-02    0.242E-02
DAV:  34    -0.626441941660E+03   -0.18096E-04   -0.18173E-04 15240   0.775E-02    0.273E-02
DAV:  35    -0.626441954550E+03   -0.12890E-04   -0.13073E-04 14313   0.665E-02    0.285E-02
DAV:  36    -0.626441963492E+03   -0.89422E-05   -0.90782E-05 12810   0.573E-02    0.293E-02
DAV:  37    -0.626441969905E+03   -0.64134E-05   -0.65045E-05 12081   0.488E-02
   1 F= -.62644197E+03 E0= -.62644197E+03  d E =-.546386E-16  mag=    28.0000
  in kB      47.70936    47.68911    47.69504     0.00000     0.00000    -0.16202
  external pressure =       47.70 kB  Pullay stress =        0.00 kB

S70 at 5 GPa, as DFT relaxed it:
Pm; a 11.476, b 3.767, c 11.635, α 90.0, β 116.1, γ 90.0
Gd 1b 0.331 0.500 0.629
Gd 1b 0.673 0.500 0.340
Gd 1b 0.305 0.500 0.273
Tl 1a 0.734 0.000 0.988
Tl 1b 0.012 0.500 0.713
Tl 1a 0.007 0.000 0.962
Sn 1a 0.664 0.000 0.648
Sn 1a 0.018 0.000 0.334
Sn 1a 0.378 0.000 0.991
S 1a 0.796 0.000 0.529
S 1a 0.782 0.000 0.248
S 1a 0.464 0.000 0.240
S 1a 0.511 0.000 0.745
S 1a 0.244 0.000 0.755
S 1a 0.265 0.000 0.423
S 1b 0.528 0.500 0.499
S 1b 0.051 0.500 0.489
S 1b 0.538 0.500 0.028
S 1b 0.789 0.500 0.801
S 1b 0.025 0.500 0.179
S 1b 0.230 0.500 0.012
Gd has 7 or 8 S at 2.68–3.26 Å; Tl has 6 or 7 S at 2.83–3.27 Å; Sn has 6 S at 2.44–2.63 Å.

VASP's OSZICAR for S70 at 5 GPa, and the stress from its OUTCAR, to which the script adds a correction for the finite basis (the Pulay stress):
       N       E                     dE             d eps       ncg     rms          rms(c)
DAV:   1     0.305120787147E+04    0.30512E+04   -0.86865E+04 20820   0.675E+03
DAV:   2     0.544041744305E+03   -0.25072E+04   -0.22804E+04 23168   0.156E+03
DAV:   3    -0.302731662326E+03   -0.84677E+03   -0.77728E+03 23172   0.499E+02
DAV:   4    -0.480741792118E+03   -0.17801E+03   -0.17003E+03 23280   0.249E+02
DAV:   5    -0.504906147767E+03   -0.24164E+02   -0.23617E+02 23346   0.104E+02
DAV:   6    -0.509389027542E+03   -0.44829E+01   -0.43969E+01 23360   0.597E+01    0.186E+02
DAV:   7    -0.466521827998E+03    0.42867E+02   -0.47494E+01 19664   0.842E+01    0.929E+01
DAV:   8    -0.468945066257E+03   -0.24232E+01   -0.12325E+01 23336   0.258E+01    0.975E+01
DAV:   9    -0.468185970101E+03    0.75910E+00   -0.25443E+00 22768   0.172E+01    0.143E+02
DAV:  10    -0.469385739391E+03   -0.11998E+01   -0.63360E+00 21400   0.256E+01    0.603E+01
DAV:  11    -0.469687339811E+03   -0.30160E+00   -0.28726E+00 23240   0.101E+01    0.525E+01
DAV:  12    -0.469766467444E+03   -0.79128E-01   -0.50566E-01 23360   0.574E+00    0.383E+01
DAV:  13    -0.469768145346E+03   -0.16779E-02   -0.22893E-01 23360   0.378E+00    0.243E+01
DAV:  14    -0.469766873434E+03    0.12719E-02   -0.16299E-01 23360   0.248E+00    0.158E+01
DAV:  15    -0.469770588358E+03   -0.37149E-02   -0.94153E-02 23296   0.201E+00    0.810E+00
DAV:  16    -0.469775651680E+03   -0.50633E-02   -0.55055E-02 23360   0.150E+00    0.444E+00
DAV:  17    -0.469779145076E+03   -0.34934E-02   -0.34988E-02 23360   0.122E+00    0.192E+00
DAV:  18    -0.469781411082E+03   -0.22660E-02   -0.22768E-02 23360   0.982E-01    0.408E-01
DAV:  19    -0.469782940453E+03   -0.15294E-02   -0.15210E-02 23360   0.807E-01    0.325E-01
DAV:  20    -0.469783938599E+03   -0.99815E-03   -0.99800E-03 23360   0.646E-01    0.393E-01
DAV:  21    -0.469784589016E+03   -0.65042E-03   -0.65900E-03 23360   0.529E-01    0.280E-01
DAV:  22    -0.469785026345E+03   -0.43733E-03   -0.44536E-03 23360   0.433E-01    0.449E-02
DAV:  23    -0.469785312194E+03   -0.28585E-03   -0.29036E-03 23360   0.355E-01    0.395E-02
DAV:  24    -0.469785503860E+03   -0.19167E-03   -0.19186E-03 23192   0.285E-01    0.454E-02
DAV:  25    -0.469785630011E+03   -0.12615E-03   -0.12721E-03 23096   0.237E-01    0.276E-02
DAV:  26    -0.469785712739E+03   -0.82728E-04   -0.84742E-04 22712   0.192E-01    0.156E-02
DAV:  27    -0.469785766153E+03   -0.53414E-04   -0.56135E-04 21752   0.158E-01    0.150E-02
DAV:  28    -0.469785803740E+03   -0.37587E-04   -0.37636E-04 19328   0.126E-01    0.104E-02
DAV:  29    -0.469785828504E+03   -0.24764E-04   -0.24612E-04 18080   0.104E-01    0.804E-03
DAV:  30    -0.469785844191E+03   -0.15687E-04   -0.15968E-04 15712   0.837E-02    0.395E-03
DAV:  31    -0.469785854671E+03   -0.10479E-04   -0.10430E-04 14384   0.680E-02    0.400E-03
DAV:  32    -0.469785861323E+03   -0.66517E-05   -0.67025E-05 12592   0.564E-02    0.487E-03
DAV:  33    -0.469785865848E+03   -0.45257E-05   -0.45077E-05 11640   0.467E-02
   1 F= -.46978587E+03 E0= -.46978587E+03  d E =-.954475E-10  mag=    21.0000
  in kB      48.96687    45.98717    48.82099     0.00000     0.00000     0.17924
  external pressure =       47.93 kB  Pullay stress =        0.00 kB

S9 at 5 GPa, as DFT relaxed it:
Pmc21; a 3.807, b 14.317, c 11.228, α 90.0, β 90.0, γ 90.0
Gd 2a 0.000 0.344 0.606
Gd 2a 0.000 0.602 0.756
Tl 2a 0.000 0.862 0.540
Tl 2a 0.000 0.036 0.719
Sn 2b 0.500 0.152 0.430
Sn 2b 0.500 0.371 0.929
S 2b 0.500 0.300 0.128
S 2a 0.000 0.814 0.803
S 2b 0.500 0.196 0.635
S 2b 0.500 0.348 0.426
S 2b 0.500 0.546 0.228
S 2a 0.000 0.271 0.843
S 2a 0.000 0.478 0.995
S 2b 0.500 0.015 0.917
Gd has 8 or 9 S at 2.77–3.22 Å; Tl has 5 or 6 S at 2.92–3.32 Å; Sn has 5 or 6 S at 2.39–2.81 Å.

VASP's OSZICAR for S9 at 5 GPa, and the stress from its OUTCAR, to which the script adds a correction for the finite basis (the Pulay stress):
       N       E                     dE             d eps       ncg     rms          rms(c)
DAV:   1     0.415185821812E+04    0.41519E+04   -0.11682E+05 22445   0.677E+03
DAV:   2     0.865938852779E+03   -0.32859E+04   -0.29506E+04 24200   0.166E+03
DAV:   3    -0.337504795976E+03   -0.12034E+04   -0.11068E+04 24470   0.514E+02
DAV:   4    -0.628820108248E+03   -0.29132E+03   -0.27778E+03 24875   0.290E+02
DAV:   5    -0.670403075362E+03   -0.41583E+02   -0.40697E+02 24960   0.116E+02
DAV:   6    -0.678590811499E+03   -0.81877E+01   -0.80398E+01 24960   0.719E+01    0.254E+02
DAV:   7    -0.621911478259E+03    0.56679E+02   -0.69641E+01 21370   0.885E+01    0.116E+02
DAV:   8    -0.625230696733E+03   -0.33192E+01   -0.17374E+01 24910   0.279E+01    0.112E+02
DAV:   9    -0.625280908884E+03   -0.50212E-01   -0.33877E+00 24880   0.166E+01    0.136E+02
DAV:  10    -0.626008804118E+03   -0.72790E+00   -0.59106E+00 23840   0.203E+01    0.930E+01
DAV:  11    -0.626265162551E+03   -0.25636E+00   -0.27800E+00 24770   0.922E+00    0.842E+01
DAV:  12    -0.626391439252E+03   -0.12628E+00   -0.69917E-01 24870   0.603E+00    0.653E+01
DAV:  13    -0.626407973628E+03   -0.16534E-01   -0.32670E-01 24960   0.364E+00    0.518E+01
DAV:  14    -0.626415667363E+03   -0.76937E-02   -0.19423E-01 24960   0.237E+00    0.450E+01
DAV:  15    -0.626406783527E+03    0.88838E-02   -0.13230E-01 24290   0.211E+00    0.340E+01
DAV:  16    -0.626408617114E+03   -0.18336E-02   -0.89834E-02 23880   0.159E+00    0.220E+01
DAV:  17    -0.626413554766E+03   -0.49377E-02   -0.49242E-02 24960   0.129E+00    0.182E+01
DAV:  18    -0.626416400529E+03   -0.28458E-02   -0.32516E-02 24860   0.106E+00    0.122E+01
DAV:  19    -0.626418759830E+03   -0.23593E-02   -0.22729E-02 24340   0.929E-01    0.763E-01
DAV:  20    -0.626420158469E+03   -0.13986E-02   -0.13265E-02 24960   0.709E-01    0.797E-01
DAV:  21    -0.626420992679E+03   -0.83421E-03   -0.84908E-03 24940   0.601E-01    0.117E+00
DAV:  22    -0.626421565981E+03   -0.57330E-03   -0.57903E-03 24960   0.480E-01    0.837E-01
DAV:  23    -0.626421940406E+03   -0.37442E-03   -0.39496E-03 24960   0.406E-01    0.453E-01
DAV:  24    -0.626422200397E+03   -0.25999E-03   -0.26070E-03 24950   0.323E-01    0.451E-01
DAV:  25    -0.626422373226E+03   -0.17283E-03   -0.17945E-03 24940   0.268E-01    0.184E-01
DAV:  26    -0.626422493283E+03   -0.12006E-03   -0.12552E-03 24060   0.228E-01    0.125E-01
DAV:  27    -0.626422568871E+03   -0.75588E-04   -0.83896E-04 23380   0.193E-01    0.411E-02
DAV:  28    -0.626422626640E+03   -0.57768E-04   -0.56389E-04 22430   0.150E-01    0.553E-02
DAV:  29    -0.626422665251E+03   -0.38612E-04   -0.38207E-04 20820   0.129E-01    0.666E-02
DAV:  30    -0.626422691182E+03   -0.25931E-04   -0.26048E-04 18840   0.101E-01    0.704E-02
DAV:  31    -0.626422708760E+03   -0.17578E-04   -0.17640E-04 17540   0.879E-02    0.719E-02
DAV:  32    -0.626422720853E+03   -0.12094E-04   -0.11873E-04 15360   0.703E-02    0.763E-02
DAV:  33    -0.626422728431E+03   -0.75779E-05   -0.78595E-05 14070   0.601E-02
   1 F= -.62642273E+03 E0= -.62642273E+03  d E =-.822635E-12  mag=    28.0000
  in kB      47.19922    47.91031    47.65816     0.00000     0.00000     0.00000
  external pressure =       47.59 kB  Pullay stress =        0.00 kB

S1 at 5 GPa, as DFT relaxed it:
Pm; a 10.976, b 3.740, c 15.153, α 90.0, β 90.1, γ 90.0
Gd 1a 0.420 0.000 0.591
Gd 1a 0.921 0.000 0.896
Gd 1a 0.267 0.000 0.836
Gd 1a 0.767 0.000 0.652
Tl 1a 0.481 0.000 0.088
Tl 1a 0.979 0.000 0.400
Tl 1a 0.267 0.000 0.303
Tl 1a 0.770 0.000 0.185
Sn 1b 0.565 0.500 0.382
Sn 1b 0.091 0.500 0.623
Sn 1b 0.067 0.500 0.105
Sn 1b 0.591 0.500 0.865
S 1b 0.889 0.500 0.553
S 1a 0.207 0.000 0.096
S 1b 0.374 0.500 0.456
S 1b 0.390 0.500 0.935
S 1b 0.605 0.500 0.584
S 1b 0.798 0.500 0.789
S 1b 0.875 0.500 0.032
S 1a 0.177 0.000 0.530
S 1a 0.030 0.000 0.728
S 1a 0.530 0.000 0.760
S 1b 0.977 0.500 0.248
S 1a 0.678 0.000 0.958
S 1b 0.474 0.500 0.239
S 1b 0.298 0.500 0.699
S 1a 0.705 0.000 0.392
S 1b 0.106 0.500 0.904
Gd has 8 S at 2.76–3.11 Å; Tl has 6 S at 2.94–3.59 Å; Sn has 4 or 6 S at 2.38–2.54 Å.

VASP's OSZICAR for S1 at 5 GPa, and the stress from its OUTCAR, to which the script adds a correction for the finite basis (the Pulay stress):
       N       E                     dE             d eps       ncg     rms          rms(c)
DAV:   1     0.447566527624E+04    0.44757E+04   -0.11160E+05 22656   0.679E+03
DAV:   2     0.133580630599E+04   -0.31399E+04   -0.26762E+04 20556   0.166E+03
DAV:   3    -0.739182547683E+02   -0.14097E+04   -0.12837E+04 21170   0.562E+02
DAV:   4    -0.559270823197E+03   -0.48535E+03   -0.45042E+03 24346   0.375E+02
DAV:   5    -0.653750378655E+03   -0.94480E+02   -0.92565E+02 23810   0.230E+02
DAV:   6    -0.675596387350E+03   -0.21846E+02   -0.21563E+02 24832   0.110E+02    0.434E+02
DAV:   7    -0.620980535473E+03    0.54616E+02   -0.10004E+02 21888   0.988E+01    0.160E+02
DAV:   8    -0.625115411609E+03   -0.41349E+01   -0.24383E+01 24656   0.372E+01    0.131E+02
DAV:   9    -0.624575426902E+03    0.53998E+00   -0.14672E+01 24416   0.328E+01    0.106E+02
DAV:  10    -0.626216709769E+03   -0.16413E+01   -0.50142E+00 23920   0.198E+01    0.530E+01
DAV:  11    -0.626402172054E+03   -0.18546E+00   -0.14702E+00 24832   0.829E+00    0.293E+01
DAV:  12    -0.626403037304E+03   -0.86525E-03   -0.60946E-01 24824   0.630E+00    0.259E+01
DAV:  13    -0.626421837487E+03   -0.18800E-01   -0.36079E-01 24784   0.396E+00    0.110E+01
DAV:  14    -0.626444891814E+03   -0.23054E-01   -0.23592E-01 24832   0.316E+00    0.678E+00
DAV:  15    -0.626458569780E+03   -0.13678E-01   -0.15254E-01 24832   0.225E+00    0.371E+00
DAV:  16    -0.626468651674E+03   -0.10082E-01   -0.10459E-01 24808   0.194E+00    0.198E+00
DAV:  17    -0.626475577020E+03   -0.69253E-02   -0.70900E-02 24832   0.158E+00    0.316E-01
DAV:  18    -0.626480483837E+03   -0.49068E-02   -0.49242E-02 24816   0.135E+00    0.339E-01
DAV:  19    -0.626483897368E+03   -0.34135E-02   -0.34314E-02 24832   0.107E+00    0.297E-01
DAV:  20    -0.626486321011E+03   -0.24236E-02   -0.24342E-02 24832   0.931E-01    0.338E-01
DAV:  21    -0.626488054356E+03   -0.17333E-02   -0.17190E-02 24832   0.763E-01    0.717E-02
DAV:  22    -0.626489286605E+03   -0.12322E-02   -0.12293E-02 24832   0.671E-01    0.105E-01
DAV:  23    -0.626490157267E+03   -0.87066E-03   -0.87061E-03 24832   0.543E-01    0.117E-01
DAV:  24    -0.626490777645E+03   -0.62038E-03   -0.62531E-03 24832   0.468E-01    0.119E-01
DAV:  25    -0.626491224713E+03   -0.44707E-03   -0.45204E-03 24816   0.385E-01    0.128E-01
DAV:  26    -0.626491546279E+03   -0.32157E-03   -0.32589E-03 24800   0.337E-01    0.704E-02
DAV:  27    -0.626491776179E+03   -0.22990E-03   -0.23354E-03 24656   0.282E-01    0.498E-02
DAV:  28    -0.626491941925E+03   -0.16575E-03   -0.16848E-03 23952   0.239E-01    0.241E-02
DAV:  29    -0.626492062897E+03   -0.12097E-03   -0.12210E-03 23248   0.202E-01    0.128E-02
DAV:  30    -0.626492149554E+03   -0.86657E-04   -0.87849E-04 21472   0.175E-01    0.103E-02
DAV:  31    -0.626492212556E+03   -0.63002E-04   -0.63780E-04 20392   0.143E-01    0.593E-03
DAV:  32    -0.626492257569E+03   -0.45014E-04   -0.45505E-04 18144   0.126E-01    0.920E-03
DAV:  33    -0.626492290609E+03   -0.33039E-04   -0.33150E-04 17440   0.101E-01    0.881E-03
DAV:  34    -0.626492314314E+03   -0.23705E-04   -0.23529E-04 15112   0.925E-02    0.131E-02
DAV:  35    -0.626492331108E+03   -0.16793E-04   -0.16904E-04 13952   0.731E-02    0.136E-02
DAV:  36    -0.626492342984E+03   -0.11876E-04   -0.11948E-04 12560   0.675E-02    0.152E-02
DAV:  37    -0.626492351858E+03   -0.88741E-05   -0.86092E-05 11536   0.537E-02    0.161E-02
DAV:  38    -0.626492357764E+03   -0.59063E-05   -0.61359E-05 10696   0.524E-02
   1 F= -.62649236E+03 E0= -.62649236E+03  d E =-.333843E-86  mag=    28.0000
  in kB      48.94524    46.23211    49.39477     0.00000     0.00000    -0.02157
  external pressure =       48.19 kB  Pullay stress =        0.00 kB

Gd2SnS5 at 5 GPa, as DFT relaxed it:
Pbam; a 7.573, b 11.078, c 3.790, α 90.0, β 90.0, γ 90.0
Gd 4g 0.044 0.828 0.000
Sn 2d 0.500 0.000 0.500
S 4h 0.332 0.802 0.500
S 2b 0.500 0.500 0.500
S 4g 0.321 0.088 0.000
Gd has 8 S at 2.71–2.91 Å; Sn has 6 S at 2.53–2.54 Å.

VASP's OSZICAR for Gd2SnS5 at 5 GPa, and the stress from its OUTCAR, to which the script adds a correction for the finite basis (the Pulay stress):
       N       E                     dE             d eps       ncg     rms          rms(c)
DAV:   1     0.191510369987E+04    0.19151E+04   -0.65795E+04 13192   0.583E+03
DAV:   2     0.233408309866E+03   -0.16817E+04   -0.14797E+04 14644   0.105E+03
DAV:   3    -0.271795089935E+03   -0.50520E+03   -0.46002E+03 14500   0.367E+02
DAV:   4    -0.334612071661E+03   -0.62817E+02   -0.60996E+02 15522   0.138E+02
DAV:   5    -0.338095338524E+03   -0.34833E+01   -0.34289E+01 15408   0.328E+01
DAV:   6    -0.338398475988E+03   -0.30314E+00   -0.30064E+00 15456   0.760E+00    0.129E+02
DAV:   7    -0.310785831806E+03    0.27613E+02   -0.41599E+01 12120   0.701E+01    0.898E+01
DAV:   8    -0.314252389293E+03   -0.34666E+01   -0.99753E+00 14968   0.236E+01    0.115E+02
DAV:   9    -0.313527321170E+03    0.72507E+00   -0.16038E+00 13696   0.674E+00    0.182E+02
DAV:  10    -0.314784748222E+03   -0.12574E+01   -0.43198E+00 13096   0.195E+01    0.748E+01
DAV:  11    -0.314923653320E+03   -0.13891E+00   -0.91707E-01 14238   0.375E+00    0.910E+01
DAV:  12    -0.315000453193E+03   -0.76800E-01   -0.37853E-01 14208   0.451E+00    0.757E+01
DAV:  13    -0.315050849587E+03   -0.50396E-01   -0.16839E-01 14136   0.297E+00    0.483E+01
DAV:  14    -0.315036202005E+03    0.14648E-01   -0.37303E-02 15120   0.101E+00    0.422E+01
DAV:  15    -0.315011002185E+03    0.25200E-01   -0.25248E-02 15072   0.106E+00    0.332E+01
DAV:  16    -0.314995352208E+03    0.15650E-01   -0.19444E-02 15128   0.831E-01    0.228E+01
DAV:  17    -0.314986843757E+03    0.85085E-02   -0.10393E-02 15152   0.662E-01    0.141E+01
DAV:  18    -0.314984401332E+03    0.24424E-02   -0.45858E-03 15320   0.413E-01    0.731E+00
DAV:  19    -0.314983457650E+03    0.94368E-03   -0.15280E-03 14824   0.303E-01    0.365E+00
DAV:  20    -0.314983228685E+03    0.22897E-03   -0.97583E-04 14128   0.223E-01    0.849E-01
DAV:  21    -0.314983239007E+03   -0.10322E-04   -0.35880E-04 14792   0.107E-01    0.143E-01
DAV:  22    -0.314983246885E+03   -0.78778E-05   -0.97937E-05 12704   0.508E-02    0.602E-02
DAV:  23    -0.314983243879E+03    0.30059E-05   -0.28842E-05  9296   0.492E-02
   1 F= -.31498324E+03 E0= -.31498324E+03  d E =-.629525E-11  mag=    28.0000
  in kB      45.45803    45.14252    44.76393     0.00000     0.00000     0.00000
  external pressure =       45.12 kB  Pullay stress =        0.00 kB

Tl2SnS3 at 5 GPa, as DFT relaxed it:
P21/m; a 8.487, b 3.744, c 8.535, α 90.0, β 95.2, γ 90.0
Tl 2e 0.464 0.750 0.340
Tl 2e 0.732 0.750 0.937
Sn 2e 0.095 0.750 0.675
S 2e 0.358 0.750 0.826
S 2e 0.005 0.750 0.162
S 2e 0.822 0.750 0.512
Tl has 5 or 6 S at 2.86–3.39 Å; Sn has 6 S at 2.47–2.60 Å.

VASP's OSZICAR for Tl2SnS3 at 5 GPa, and the stress from its OUTCAR, to which the script adds a correction for the finite basis (the Pulay stress):
       N       E                     dE             d eps       ncg     rms          rms(c)
DAV:   1    -0.311672302425E+03   -0.31167E+03   -0.26919E+00  5440   0.159E+01    0.231E+00
DAV:   2    -0.311665497515E+03    0.68049E-02   -0.38453E-01  6168   0.650E+00    0.172E+00
DAV:   3    -0.311671685665E+03   -0.61881E-02   -0.10190E-01  6008   0.285E+00    0.820E-01
DAV:   4    -0.311671372151E+03    0.31351E-03   -0.13292E-02  6192   0.140E+00    0.380E-01
DAV:   5    -0.311671235082E+03    0.13707E-03   -0.26824E-03  6267   0.424E-01    0.101E-01
DAV:   6    -0.311671370238E+03   -0.13516E-03   -0.23138E-04  5778   0.174E-01    0.653E-02
DAV:   7    -0.311671322947E+03    0.47291E-04   -0.97024E-05  5130   0.712E-02    0.155E-02
DAV:   8    -0.311671347780E+03   -0.24833E-04   -0.52833E-06  2673   0.402E-02    0.212E-02
DAV:   9    -0.311671332573E+03    0.15208E-04   -0.81490E-06  2761   0.287E-02    0.565E-03
DAV:  10    -0.311671334744E+03   -0.21714E-05   -0.24113E-06  2432   0.424E-02
   1 F= -.31167133E+03 E0= -.31167133E+03  d E =-.378589E-31
  in kB      48.26778    48.00133    51.74013     0.00000     0.00000    -0.33847
  external pressure =       49.34 kB  Pullay stress =        0.00 kB
